# A search for the voltage window for F2-1: Na13Li5Cu4Ag2Cl24

Its self-consistent runs, the preliminary ones and those for corrections included. Energies and band edges depend on the cutoff and k-points, and different programs and functionals share no zero
| Program | Functional | Cutoff (eV) | Cell | Å³/atom | k-points | Energy (eV) | Pressure (GPa) | Largest force (eV/Å) |
| --- | --- | --- | --- | --- | --- | --- | --- | --- |
| VASP | r2scan+rvv10 (spin) | 500 | Ag1Cl1 | 21.444 | 10 | −25.80402 |  | 0.0000 |
| VASP | r2scan+rvv10 | 600 | Ag1Cl1 | 20.829 | 8 | −25.82017 | 0.029 | 0.0000 |
| VASP | r2scan+rvv10 | 600 | Ag1Cl1 | 20.829 | 29 | −25.83056 | 0.046 | 0.0000 |
| VASP | r2scan+rvv10 (spin) | 500 | Cl4Cu3 | 20.841 | 8 | −59.62369 |  | 0.0148 |
| VASP | r2scan+rvv10 | 600 | Cl4Cu3 | 20.210 | 12 | −59.58396 | −0.015 | 0.0041 |
| VASP | r2scan+rvv10 (spin) | 500 | Cl4Cu3 | 20.210 | 18 | −59.60930 |  | 0.0197 |
| VASP | r2scan+rvv10 | 500 | Cl4Cu3 | 20.210 | 18 | −59.59861 |  | 0.0186 |
| VASP | r2scan+rvv10 (spin) | 500 | Cl4Cu3 | 20.210 | 18 | −59.60930 |  | 0.0210 |
| VASP | r2scan+rvv10 (spin) | 500 | Cl4Cu3 | 20.210 | 21 | −59.60930 |  | 0.0203 |
| VASP | r2scan+rvv10 (spin) | 600 | Cl4Cu3 | 20.210 | 48 | −59.61347 | 0.206 | 0.0221 |
| VASP | r2scan+rvv10 (spin) | 500 | Li1Cl1 | 16.998 | 10 | −14.03082 |  | 0.0000 |
| VASP | r2scan+rvv10 | 600 | Li1Cl1 | 16.451 | 10 | −14.03993 | −0.006 | 0.0000 |
| VASP | r2scan+rvv10 | 600 | Li1Cl1 | 16.451 | 35 | −14.04104 | 0.012 | 0.0000 |
| VASP | r2scan+rvv10 (spin) | 500 | Na1Cl1 | 21.943 | 10 | −13.30872 |  | 0.0000 |
| VASP | r2scan+rvv10 | 600 | Na1Cl1 | 21.407 | 8 | −13.31157 | 0.001 | 0.0000 |
| VASP | r2scan+rvv10 | 600 | Na1Cl1 | 21.407 | 22 | −13.31332 | 0.087 | 0.0000 |
| VASP | r2scan+rvv10 (spin) | 500 | Na3Ag1Cl4 | 21.967 | 8 | −65.69444 |  | 0.0060 |
| VASP | r2scan+rvv10 | 600 | Na3Ag1Cl4 | 21.201 | 5 | −65.72911 | 0.034 | 0.0009 |
| VASP | r2scan+rvv10 | 600 | Na3Ag1Cl4 | 21.201 | 20 | −65.74154 | 0.103 | 0.0002 |
| VASP | r2scan+rvv10 (spin) | 500 | Cu4Li2Cl8 | 18.862 | 10 | −112.12367 |  | 0.1153 |
| VASP | r2scan+rvv10 (spin) | 600 | Cu4Li2Cl8 | 18.596 | 10 | −112.15432 | 0.018 | 0.0050 |
| VASP | r2scan+rvv10 (spin) | 600 | Cu4Li2Cl8 | 18.596 | 34 | −112.15460 | 0.037 | 0.0049 |
| VASP | r2scan+rvv10 | 500 | Cu4Li2Cl8 | 18.596 | 14 | −111.89604 |  | 0.1055 |
| VASP | r2scan+rvv10 (spin) | 500 | Cu4Li2Cl8 | 18.596 | 14 | −112.14172 |  | 0.0051 |
| VASP | r2scan+rvv10 (spin) | 500 | Cu4Li2Cl8 | 18.596 | 14 | −112.14172 |  | 0.0041 |
| VASP | r2scan+rvv10 (spin) | 500 | Cu4Li2Cl8 | 18.596 | 14 | −112.12826 |  | 0.0262 |
| VASP | r2scan+rvv10 (spin) | 500 | Cu8Li4Cl16 | 18.596 | 11 | −224.27353 |  | 0.0242 |
| VASP | r2scan+rvv10 (spin) | 500 | Cu4Li2Cl8 | 18.596 | 17 | −112.14204 |  | 0.0056 |
| VASP | r2scan+rvv10 (spin) | 600 | Cu4Li2Cl8 | 18.596 | 24 | −112.15414 | 0.043 | 0.0048 |
| VASP | r2scan+rvv10 (spin) | 500 | Na5Cl6Li1 | 21.153 | 10 | −80.46149 |  | 0.0303 |
| VASP | r2scan+rvv10 | 600 | Na5Cl6Li1 | 20.565 | 8 | −80.49197 | 0.021 | 0.0051 |
| VASP | r2scan+rvv10 | 600 | Na5Cl6Li1 | 20.565 | 33 | −80.49394 | 0.132 | 0.0044 |
| VASP | r2scan+rvv10 (spin) | 500 | Na4Ag1Cl5 | 21.953 | 9 | −78.99298 |  | 0.0196 |
| VASP | r2scan+rvv10 | 600 | Na4Ag1Cl5 | 21.235 | 6 | −79.04038 | 0.027 | 0.0055 |
| VASP | r2scan+rvv10 | 600 | Na4Ag1Cl5 | 21.235 | 24 | −79.04190 | 0.128 | 0.0052 |
| VASP | r2scan+rvv10 (spin) | 500 | Cu1Cl2 | 23.128 | 25 | −24.36504 |  | 0.0871 |
| VASP | r2scan+rvv10 (spin) | 600 | Cu1Cl2 | 21.178 | 25 | −24.38651 | 0.010 | 0.0034 |
| VASP | r2scan+rvv10 (spin) | 600 | Cu1Cl2 | 21.162 | 25 | −24.38641 | 0.023 | 0.0008 |
| VASP | r2scan+rvv10 (spin) | 600 | Cu1Cl2 | 21.162 | 138 | −24.38654 | 0.097 | 0.0012 |
| VASP | r2scan+rvv10 | 500 | Cu1Cl2 | 21.162 | 41 | −24.13632 |  | 0.0253 |
| VASP | r2scan+rvv10 (spin) | 500 | Cu1Cl2 | 21.162 | 41 | −24.38835 |  | 0.0021 |
| VASP | r2scan+rvv10 (spin) | 500 | Cu2Cl4 | 21.162 | 34 | −48.74661 |  | 0.0020 |
| VASP | r2scan+rvv10 (spin) | 500 | Cu2Cl4 | 21.162 | 25 | −48.77505 |  | 0.0049 |
| VASP | r2scan+rvv10 (spin) | 500 | Cu2Cl4 | 21.162 | 32 | −48.78576 |  | 0.0073 |
| VASP | r2scan+rvv10 (spin) | 500 | Cu1Cl2 | 21.162 | 60 | −24.38832 |  | 0.0017 |
| VASP | r2scan+rvv10 (spin) | 500 | Cu2Cl4 | 21.162 | 37 | −48.75330 |  | 0.0093 |
| VASP | r2scan+rvv10 (spin) | 500 | Cu1Cl2 | 21.162 | 46 | −24.38838 |  | 0.0021 |
| VASP | r2scan+rvv10 (spin) | 600 | Cu2Cl4 | 21.162 | 58 | −48.78256 | 0.056 | 0.0099 |
| VASP | r2scan+rvv10 (spin) | 500 | Na2Ag1Cl3 | 21.952 | 15 | −52.37664 |  | 0.0196 |
| VASP | r2scan+rvv10 | 600 | Na2Ag1Cl3 | 21.142 | 8 | −52.41677 | 0.049 | 0.0062 |
| VASP | r2scan+rvv10 | 600 | Na2Ag1Cl3 | 21.142 | 34 | −52.41756 | 0.143 | 0.0062 |
